# Phonons of Ge in DFT: MgGa2Ge20

Calculated with VASP (r²SCAN+rVV10) and phonopy.

## The displacements

| Run | Atom | Displacement (Å) | Energy above the undisplaced cell (meV) | Restoring force over displacement (eV/Å²) | Electronic steps |
| --- | --- | --- | --- | --- | --- |
| 1 | Ge 1 | 0.0107 0.0053 0.0160 | 2.53 | 11.995 | 32 |
| 2 | Ge 1 | −0.0107 −0.0053 −0.0160 | 2.46 | 11.611 | 28 |

## The run that the report quotes

```
DAV:  26    -0.537729186257E+03    0.18209E-03   -0.58054E-05  5160   0.120E-01    0.124E-01
DAV:  27    -0.537728923262E+03    0.26299E-03   -0.35154E-04  6236   0.225E-01    0.821E-02
DAV:  28    -0.537728811882E+03    0.11138E-03   -0.51099E-05  6272   0.253E-01    0.676E-02
DAV:  29    -0.537728676737E+03    0.13514E-03   -0.35704E-04  6204   0.264E-01    0.537E-02
DAV:  30    -0.537728691927E+03   -0.15190E-04   -0.37695E-04  6520   0.142E-01    0.443E-02
DAV:  31    -0.537728695102E+03   -0.31752E-05   -0.55487E-05  8704   0.506E-02    0.396E-02
DAV:  32    -0.537728695476E+03   -0.37401E-06   -0.51389E-07  2756   0.406E-02
   1 F= -.53772870E+03 E0= -.53772870E+03  d E =-.491504E-24
```

```
  FREE ENERGIE OF THE ION-ELECTRON SYSTEM (eV)
  ---------------------------------------------------
  free  energy   TOTEN  =      -537.72869548 eV

  energy  without entropy=     -537.72869548  energy(sigma->0) =     -537.72869548
 POSITION                                       TOTAL-FORCE (eV/Angst)
 -----------------------------------------------------------------------------------
     -2.81678     -5.64960      5.67098        -0.129864     -0.064825     -0.191023
     -2.82747     -2.82747      8.48242        -0.001483      0.000305      0.002522
     -2.82747      5.65494      0.00000        -0.000083      0.000281      0.000044
     -5.65494      2.82747      5.65494         0.003927      0.000183      0.003398
     -5.65494     -5.65494      2.82747         0.004737     -0.004805      0.004299
      0.00000      5.65494      2.82747        -0.000854      0.000461     -0.005630
     -8.48242      0.00000      0.00000        -0.006780      0.003188      0.004489
     -5.65494     -0.00000      2.82747         0.002490     -0.002519     -0.006571
     -2.82747      0.00000      5.65494        -0.001428      0.001017      0.000793
     -0.00000     -0.00000      8.48242         0.000659      0.000097      0.000602
      0.00000     -2.82747      5.65494         0.001755      0.000888     -0.003827
     -2.82747      5.65494      5.65494        -0.001108     -0.001022      0.000686
     -2.82747     -2.82747      2.82747        -0.002439     -0.000033     -0.002861
     -5.65494      2.82747     -0.00000         0.000237     -0.001022      0.000093
     -2.82747      2.82747      2.82747         0.000067     -0.000052      0.000793
      0.00000      2.82747      5.65494        -0.000632     -0.002245      0.001023
     -2.82747      0.00000      0.00000        -0.000509     -0.000423     -0.000024
     -2.82747      8.48242      2.82747        -0.006012     -0.002345      0.000089
     -0.00000      8.48242      5.65494         0.000563      0.000001      0.000733
     -0.00000     -0.00000      2.82747         0.005078      0.003629     -0.006614
     -1.41374     -4.24121      7.06868         0.077466      0.074108      0.081488
     -7.06868     -4.24121      1.41374         0.001408      0.002420      0.000568
     -7.06868     -1.41374      4.24121         0.000595      0.000801      0.002938
     -4.24121      4.24121      7.06868         0.000906     -0.000092     -0.000116
     -4.24121     -4.24121      4.24121         0.052508     -0.037791      0.058163
     -4.24121     -1.41374      7.06868        -0.000871      0.000107     -0.001243
     -7.06868      1.41374      1.41374        -0.012432      0.026526      0.035472
     -4.24121      1.41374      4.24121        -0.000461     -0.000624     -0.001545
     -1.41374      1.41374      7.06868         0.001989      0.002144      0.001055
     -4.24121     -1.41374      1.41374         0.002178     -0.000881      0.002497
      1.41374     -1.41374      7.06868         0.001474     -0.001472      0.002306
     -7.06868      4.24121     -1.41374         0.000390      0.000208      0.000599
     -1.41374     -1.41374      4.24121         0.000306      0.001096      0.002515
     -4.24121      4.24121      1.41374        -0.000369     -0.001450     -0.000918
     -1.41374      4.24121      4.24121         0.000297      0.000849      0.000234
      1.41374      4.24121      7.06868         0.000157     -0.000342     -0.000398
     -1.41374      1.41374      1.41374        -0.001221      0.000160     -0.000414
     -1.41374      9.89615      4.24121        -0.001159     -0.000544      0.000139
     -4.24121      7.06868     -1.41374        -0.000097     -0.000485     -0.000401
      1.41374      1.41374      4.24121         0.008615      0.004501      0.014048
 -----------------------------------------------------------------------------------
    total drift:                                0.000058      0.003808      0.001385
```

## Frequencies at the wave vectors that the supercell holds, in THz

(−0.300, −0.350, −0.450): 2.15 2.60 5.23 7.60 8.51 8.59

(0.000, 0.500, 0.500): 2.37 2.37 7.20 7.20 8.16 8.16

(0.200, −0.100, 0.300): 2.53 2.67 4.80 7.92 8.31 8.46

(−0.400, 0.200, 0.400): 3.07 3.36 5.59 6.86 8.25 8.29

(0.500, −0.250, 0.250): 3.39 3.39 6.18 6.18 8.23 8.23

Further known sources of error: the mesh of k-points or wave vectors.
